# Charges and bonding: Ce2Zn3Te4F6, polymorph S5

The nominal charges in Ce2Zn3Te4F6 are Ce +4, Zn +2, Te -2 and F -1.

Charges and bonding of Ce2Zn3Te4F6 in polymorph S5
Structure: S5 (P1), 60 atoms
Spins: collinear, with opposed sublattices, the lowest order found in this cell; U − J: Ce 5.2 eV, as calculated in VASP for this composition, from linear response
Method: Bader basins of the density in r²SCAN+U with rVV10, by critic2

Bader charges (e) and basin volumes (Å³), as each element's mean (± is the change with lighter settings and to HSE06, and at least 0.01)
Ce: +2.36 ± 0.02, nominal charge +4, volume 17.3, sites from +2.34 to +2.39
Zn: +0.63 ± 0.04, nominal charge +2, volume 16.6, sites from +0.56 to +0.75
Te: -0.44 ± 0.03, nominal charge -2, volume 38.7, sites from -0.64 to -0.17
F: -0.81 ± 0.01, nominal charge -1, volume 14.6, sites from -0.82 to -0.79
Nominal charges are assumed with the formula, for every polymorph alike, and need not be this structure's oxidation states

Hirshfeld charges (e), as each element's mean
Ce +0.58, Zn +0.23, Te -0.10, F -0.24

Least density on the line between neighbours (e/Å³), as a mean, with their mean distance and the ELF there
Te–Te: 0.39 at 2.87 Å, ELF 0.69
Zn–Te: 0.38 at 2.64 Å, ELF 0.42
Zn–F: 0.37 at 2.11 Å, ELF 0.09
Ce–F: 0.33 at 2.44 Å, ELF 0.10
Ce–Te: 0.14 at 3.45 Å, ELF 0.16

Range of the smooth density's electrostatic energy at the nuclei, among each element's sites (eV; not core levels: no exchange, correlation or one-centre terms)
Ce 0.37, Zn 0.28, Te 0.82, F 0.81

Moments of 0.1 μB or more, in spheres (radii Ce 1.03 Å; the spin outside is missed, so projected moments can be larger)
Ce +0.94, -0.94, +0.94, -0.94, +0.94, -0.94, +0.94, -0.94

Wall time and hardware
r²SCAN+rVV10+U, self-consistent (for the charges; the 2 passes that it took to settle the electrons), in VASP at 600 eV, 60 atoms of S5 (P1), 8 k-points, 330 bands: 10226 s on 60 CPU cores (AMD EPYC)
r²SCAN+rVV10+U, ELF of converged orbitals (for the charges), in VASP at 600 eV, 60 atoms of S5 (P1), 8 k-points, 330 bands: 35 s on 60 CPU cores (AMD EPYC)
r²SCAN+U, self-consistent (for the charges' error bars; the 2 passes that it took to settle the electrons), in VASP at 500 eV, 60 atoms of S5 (P1), 2 k-points, 330 bands: 1991 s on 30 CPU cores (AMD EPYC)
HSE06, self-consistent from converged r²SCAN+U orbitals (for the charges' error bars), in VASP at 500 eV, 60 atoms of S5 (P1), 2 k-points, 300 bands: 1966 s on 30 CPU cores (AMD EPYC)
Bader basins in critic2, 60 atoms of S5 (P1), grid 128×240×250: 27.7 s with 16 CPU threads (AMD EPYC)
Hirshfeld charges in critic2, 60 atoms of S5 (P1), grid 128×240×250: 34.1 s with 16 CPU threads (AMD EPYC)
